# Thermal expansion and heat capacity: YScAl16Hg2O28, polymorph F3

The nominal charges in YScAl16Hg2O28 are Y +3, Sc +3, Al +3, Hg +1 and O -2.

Thermal expansion and heat capacity of polymorph F3, from harmonic phonons in the learned potential
Polymorph F3's values are those of ordering F3-1 (P1, 48 atoms) alone. It stands for 100% of the weight at 300 K, which is its own and that of any other orderings that weren't calculated and are assigned to it. It is periodic, so disorder among the sites isn't included.
| At 300 K | Value | Error bar | The bar covers |
| --- | --- | --- | --- |
| Volume expansion, first order (10⁻⁶/K) | 16.4 | ±0.3 | supercell, mesh and strain; the two theories |
| Volume expansion, quasi-harmonic over volume (10⁻⁶/K) | 16.4 | ±0.2 | the two theories; the fit's range |
| Grüneisen parameter, αBV/Cv | 0.88 | ±0.01 | supercell, mesh and strain; the two theories |
| Cp (J/(K mol of atoms)) | 16.57 | ±0.01 | supercell, mesh and strain; the expansion's bar |
| Vibrational entropy (J/(K mol of atoms)) | 13.97 | ±0.01 | supercell, mesh and strain |
| Static bulk modulus (GPa) | 137.9 | ±0.1 | supercell, mesh and strain |
| Bulk modulus, quasi-harmonic over volume (GPa) | 132.6 | ±1.8 | the fit's range |
| Cp (J/(g K)) | 0.562 | ±0.001 | supercell, mesh and strain; the expansion's bar |
| Debye temperature of the hot limit, from the mean square frequency (K) | 959 | not calculated | nothing |

Linear expansion of F3 at 300 K, to first order (10⁻⁶/K)
| Run | Along a | Along b | Along c | Least principal value | Middle | Greatest |
| --- | --- | --- | --- | --- | --- | --- |
| Main | 5.1 | 5.4 | 5.8 | 4.5 | 5.3 | 6.6 |
| Repeated with other settings | 4.9 | 5.4 | 5.9 | 4.3 | 5.0 | 6.8 |

Against temperature
| T (K) | Volume expansion, first order (10⁻⁶/K) | Volume expansion, quasi-harmonic over volume (10⁻⁶/K) | Cp, first order (J/(g K)) | Bulk modulus, quasi-harmonic over volume (GPa) |
| --- | --- | --- | --- | --- |
| 100 | 5.3 | 4.8 | 0.157 | 135.0 |
| 200 | 11.8 | 11.5 | 0.395 | 134.0 |
| 300 | 16.4 | 16.4 | 0.562 | 132.6 |
| 400 | 19.1 | 19.4 | 0.662 | 131.1 |
| 600 | 21.7 | 22.6 | 0.760 | 128.0 |
| 900 | 23.1 | 25.2 | 0.817 | 123.0 |

Sources of the error bar on the first-order volume expansion of F3, added in quadrature
| Source | Arithmetic | Change (10⁻⁶/K) |
| --- | --- | --- |
| supercell, mesh and strain | 16.15 − 16.42 | −0.27 |
| the two theories | 16.36 − 16.42 | −0.06 |

Limits and warnings
No bar covers anharmonicity beyond the quasi-harmonic level or the functional's error.
No separate long-range electric term is added to the phonons, so the splitting of longitudinal from transverse optical modes is missing at Γ and rough near it.
Values above room temperature assume that the phase survives.

Wall time and hardware
The relaxation and the phonons at rest, under strain and at each volume, with their tests, in the learned potential, for F3 (48 atoms in the cell): 396 s on one H100 and 20 CPU cores, both shared with up to five other calculations.
